# A search for the first reaction for S1: Y2Ta2Po

Its self-consistent runs, the preliminary ones and those for corrections included. Energies and band edges depend on the cutoff and k-points, and different programs and functionals share no zero. More runs aren't shown, and the results use them
| Program | Functional | Cutoff (eV) | Cell | Å³/atom | k-points | Energy (eV) | Pressure (GPa) | Largest force (eV/Å) |
| --- | --- | --- | --- | --- | --- | --- | --- | --- |
| VASP | r2scan+rvv10 (spin) | 500 | Ta30 | 18.439 | 5 | −1521.45746 |  | 0.0846 |
| VASP | r2scan+rvv10 | 600 | Ta30 | 18.267 | 7 | −1521.84155 | −0.011 | 0.0128 |
| VASP | r2scan+rvv10 (spin) | 500 | Ta30 | 18.267 | 12 | −1521.55462 |  | 0.0530 |
| VASP | r2scan+rvv10 | 500 | Ta30 | 18.267 | 12 | −1521.55464 |  | 0.0527 |
| VASP | r2scan+rvv10 | 600 | Ta30 | 18.267 | 18 | −1521.74567 | −0.029 | 0.0365 |
| VASP | r2scan+rvv10 (spin) | 500 | Y2O2 | 16.512 | 15 | −63.84148 |  | 0.0000 |
| VASP | r2scan+rvv10 (spin) | 600 | Y2O2 | 16.412 | 18 | −63.86208 | −0.064 | 0.0000 |
| VASP | r2scan+rvv10 | 500 | Y2O2 | 16.412 | 32 | −63.78891 |  | 0.0000 |
| VASP | r2scan+rvv10 (spin) | 500 | Y2O2 | 16.412 | 32 | −63.84837 |  | 0.0000 |
| VASP | r2scan+rvv10 (spin) | 600 | Y2O2 | 16.412 | 144 | −63.85577 | −0.010 | 0.0000 |
| VASP | r2scan+rvv10 (spin) | 500 | Y7O12 | 14.231 | 6 | −275.82310 |  | 0.2011 |
| VASP | r2scan+rvv10 (spin) | 600 | Y7O12 | 14.074 | 12 | −275.92886 | −0.002 | 0.0279 |
| VASP | r2scan+rvv10 | 500 | Y7O12 | 14.074 | 12 | −275.11091 |  | 0.5074 |
| VASP | r2scan+rvv10 (spin) | 500 | Y7O12 | 14.074 | 12 | −275.93619 |  | 0.0227 |
| VASP | r2scan+rvv10 (spin) | 500 | Y7O12 | 14.074 | 12 | −275.11106 |  | 0.5019 |
| VASP | r2scan+rvv10 (spin) | 500 | Y7O12 | 14.074 | 28 | −275.10424 |  | 0.5032 |
| VASP | r2scan+rvv10 (spin) | 500 | Y14O24 | 14.074 | 6 | −551.80616 |  | 0.1285 |
| VASP | r2scan+rvv10 (spin) | 500 | Y7O12 | 14.074 | 28 | −275.89774 |  | 0.0924 |
| VASP | r2scan+rvv10 (spin) | 500 | Y14O24 | 14.074 | 6 | −550.23028 |  | 0.4712 |
| VASP | r2scan+rvv10 (spin) | 600 | Y7O12 | 14.074 | 32 | −275.92991 | 0.012 | 0.0398 |
| VASP | r2scan+rvv10 (spin) | 500 | Y16O24 | 14.932 | 3 | −616.49369 |  | 0.0348 |
| VASP | r2scan+rvv10 | 600 | Y16O24 | 14.838 | 3 | −616.45415 | 0.051 | 0.0032 |
| VASP | r2scan+rvv10 | 600 | Y16O24 | 14.838 | 7 | −616.45498 | 0.046 | 0.0033 |
| VASP | r2scan+rvv10 (spin) | 500 | Y6O9 | 13.780 | 9 | −230.82150 |  | 0.0694 |
| VASP | r2scan+rvv10 | 600 | Y6O9 | 13.652 | 9 | −230.82237 | 0.085 | 0.0131 |
| VASP | r2scan+rvv10 | 600 | Y6O9 | 13.652 | 35 | −230.82278 | 0.070 | 0.0138 |
| VASP | r2scan+rvv10 (spin) | 500 | Y12O18 | 14.054 | 6 | −461.35287 |  | 0.0833 |
| VASP | r2scan+rvv10 | 600 | Y12O18 | 13.876 | 5 | −461.36424 | 0.118 | 0.0205 |
| VASP | r2scan+rvv10 | 600 | Y12O18 | 13.876 | 21 | −461.36552 | 0.103 | 0.0201 |
